# Phonons of F1-1 in DFT: LiInAgAuI6

Calculated with VASP (r²SCAN+rVV10) and phonopy.

## The displacements

| Run | Atom | Displacement (Å) | Energy above the undisplaced cell (meV) | Restoring force over displacement (eV/Å²) | Electronic steps |
| --- | --- | --- | --- | --- | --- |
| 1 | Li 1 | 0.0079 −0.0184 0.0001 | 0.51 | 1.094 | 64 |
| 2 | Li 1 | 0.0157 0.0124 −0.0000 | 0.32 | 1.995 | 28 |
| 3 | Li 1 | 0.0034 0.0012 0.0197 | 0.22 | 1.942 | 55 |
| 4 | Li 3 | 0.0079 −0.0184 0.0001 | 0.47 | 1.276 | 25 |
| 5 | Li 3 | 0.0157 0.0124 −0.0000 | 0.40 | 2.192 | 17 |
| 6 | Li 3 | 0.0034 0.0012 0.0197 | 0.41 | 1.880 | 37 |
| 7 | Ag 5 | 0.0079 −0.0184 0.0001 | 0.17 | 1.598 | 27 |
| 8 | Ag 5 | 0.0157 0.0124 −0.0000 | 0.17 | 1.614 | 25 |
| 9 | Ag 5 | 0.0034 0.0012 0.0197 | 0.66 | 3.362 | 5 |
| 10 | Ag 7 | 0.0079 −0.0184 0.0001 | 0.41 | 1.981 | 44 |
| 11 | Ag 7 | 0.0157 0.0124 −0.0000 | 0.31 | 1.634 | 26 |
| 12 | Ag 7 | 0.0034 0.0012 0.0197 | 0.49 | 2.928 | 28 |
| 13 | In 9 | 0.0079 −0.0184 0.0001 | 1.73 | 8.708 | 43 |
| 14 | In 9 | 0.0157 0.0124 −0.0000 | 1.29 | 8.101 | 80 |
| 15 | In 9 | 0.0034 0.0012 0.0197 | 1.65 | 8.419 | 16 |
| 16 | In 11 | 0.0079 −0.0184 0.0001 | 1.75 | 9.062 | 24 |
| 17 | In 11 | 0.0157 0.0124 −0.0000 | 1.64 | 8.298 | 28 |
| 18 | In 11 | 0.0034 0.0012 0.0197 | 1.65 | 8.205 | 23 |
| 19 | I 13 | 0.0079 −0.0184 0.0001 | 0.37 | 2.219 | 30 |
| 20 | I 13 | 0.0157 0.0124 −0.0000 | 0.62 | 3.389 | 19 |
| 21 | I 13 | 0.0034 0.0012 0.0197 | 0.83 | 3.602 | 32 |
| 22 | I 15 | 0.0079 −0.0184 0.0001 | 0.83 | 4.186 | 22 |
| 23 | I 15 | 0.0157 0.0124 −0.0000 | 1.65 | 7.132 | 25 |
| 24 | I 15 | 0.0034 0.0012 0.0197 | 0.41 | 2.827 | 18 |
| 25 | I 17 | 0.0079 −0.0184 0.0001 | 1.29 | 7.231 | 70 |
| 26 | I 17 | 0.0157 0.0124 −0.0000 | 0.41 | 2.434 | 34 |
| 27 | I 17 | 0.0034 0.0012 0.0197 | 0.91 | 4.579 | 17 |
| 28 | I 19 | 0.0079 −0.0184 0.0001 | 1.36 | 6.463 | 22 |
| 29 | I 19 | 0.0157 0.0124 −0.0000 | 0.33 | 1.718 | 22 |
| 30 | I 19 | 0.0034 0.0012 0.0197 | 0.58 | 2.475 | 30 |
| 31 | I 21 | 0.0079 −0.0184 0.0001 | −0.67 | 3.142 | 90 |
| 32 | I 21 | 0.0157 0.0124 −0.0000 | 1.19 | 5.927 | 34 |
| 33 | I 21 | 0.0034 0.0012 0.0197 | 0.64 | 2.814 | 18 |
| 34 | I 23 | 0.0079 −0.0184 0.0001 | 0.50 | 2.294 | 33 |
| 35 | I 23 | 0.0157 0.0124 −0.0000 | 0.58 | 3.265 | 34 |
| 36 | I 23 | 0.0034 0.0012 0.0197 | 0.82 | 3.640 | 18 |
| 37 | I 25 | 0.0079 −0.0184 0.0001 | 1.93 | 7.346 | 43 |
| 38 | I 25 | 0.0157 0.0124 −0.0000 | 0.58 | 2.506 | 36 |
| 39 | I 25 | 0.0034 0.0012 0.0197 | 0.64 | 2.809 | 15 |
| 40 | I 27 | 0.0079 −0.0184 0.0001 | 0.58 | 3.173 | 37 |
| 41 | I 27 | 0.0157 0.0124 −0.0000 | 0.39 | 2.428 | 26 |
| 42 | I 27 | 0.0034 0.0012 0.0197 | 0.93 | 5.522 | 36 |
| 43 | I 29 | 0.0079 −0.0184 0.0001 | 0.55 | 2.855 | 31 |
| 44 | I 29 | 0.0157 0.0124 −0.0000 | 0.52 | 2.405 | 51 |
| 45 | I 29 | 0.0034 0.0012 0.0197 | 0.07 | 5.868 | 32 |
| 46 | I 31 | 0.0079 −0.0184 0.0001 | 1.44 | 6.429 | 23 |
| 47 | I 31 | 0.0157 0.0124 −0.0000 | 0.34 | 1.563 | 75 |
| 48 | I 31 | 0.0034 0.0012 0.0197 | 0.33 | 1.732 | 19 |
| 49 | I 33 | 0.0079 −0.0184 0.0001 | 0.75 | 4.224 | 69 |
| 50 | I 33 | 0.0157 0.0124 −0.0000 | 1.24 | 7.172 | 39 |
| 51 | I 33 | 0.0034 0.0012 0.0197 | 0.72 | 3.264 | 65 |
| 52 | I 35 | 0.0079 −0.0184 0.0001 | 0.59 | 3.120 | 20 |
| 53 | I 35 | 0.0157 0.0124 −0.0000 | 1.35 | 6.349 | 33 |
| 54 | I 35 | 0.0034 0.0012 0.0197 | 0.54 | 2.712 | 32 |
| 55 | Au 37 | 0.0079 −0.0184 0.0001 | 2.12 | 10.997 | 19 |
| 56 | Au 37 | 0.0157 0.0124 −0.0000 | 0.32 | 1.503 | 36 |
| 57 | Au 37 | 0.0034 0.0012 0.0197 | 0.68 | 4.084 | 5 |
| 58 | Au 39 | 0.0079 −0.0184 0.0001 | 0.55 | 2.898 | 28 |
| 59 | Au 39 | 0.0157 0.0124 −0.0000 | 2.56 | 12.598 | 29 |
| 60 | Au 39 | 0.0034 0.0012 0.0197 | 0.60 | 2.657 | 41 |
| 61 | Li 1 | −0.0079 0.0184 −0.0001 | 0.41 | 3.301 | 38 |
| 62 | Li 1 | −0.0157 −0.0124 0.0000 | 0.43 | 1.887 | 5 |
| 63 | Li 1 | −0.0034 −0.0012 −0.0197 | 0.46 | 2.212 | 19 |
| 64 | Li 3 | −0.0079 0.0184 −0.0001 | 0.33 | 2.651 | 15 |
| 65 | Li 3 | −0.0157 −0.0124 0.0000 | 0.13 | 0.936 | 51 |
| 66 | Li 3 | −0.0034 −0.0012 −0.0197 | 0.22 | 2.102 | 40 |
| 67 | Ag 5 | −0.0079 0.0184 −0.0001 | 0.53 | 1.953 | 56 |
| 68 | Ag 5 | −0.0157 −0.0124 0.0000 | 0.49 | 2.030 | 15 |
| 69 | Ag 5 | −0.0034 −0.0012 −0.0197 | 0.65 | 3.200 | 13 |
| 70 | Ag 7 | −0.0079 0.0184 −0.0001 | 0.32 | 1.988 | 18 |
| 71 | Ag 7 | −0.0157 −0.0124 0.0000 | 0.32 | 1.430 | 44 |
| 72 | Ag 7 | −0.0034 −0.0012 −0.0197 | 0.74 | 3.286 | 79 |
| 73 | In 9 | −0.0079 0.0184 −0.0001 | 1.64 | 8.355 | 26 |
| 74 | In 9 | −0.0157 −0.0124 0.0000 | 1.56 | 7.792 | 44 |
| 75 | In 9 | −0.0034 −0.0012 −0.0197 | 1.73 | 8.521 | 32 |
| 76 | In 11 | −0.0079 0.0184 −0.0001 | 1.79 | 8.691 | 25 |
| 77 | In 11 | −0.0157 −0.0124 0.0000 | 1.62 | 7.919 | 19 |
| 78 | In 11 | −0.0034 −0.0012 −0.0197 | 1.70 | 8.543 | 70 |
| 79 | I 13 | −0.0079 0.0184 −0.0001 | 0.44 | 2.397 | 32 |
| 80 | I 13 | −0.0157 −0.0124 0.0000 | 0.74 | 3.371 | 17 |
| 81 | I 13 | −0.0034 −0.0012 −0.0197 | 0.62 | 3.666 | 31 |
| 82 | I 15 | −0.0079 0.0184 −0.0001 | 0.90 | 4.335 | 36 |
| 83 | I 15 | −0.0157 −0.0124 0.0000 | 1.36 | 7.791 | 24 |
| 84 | I 15 | −0.0034 −0.0012 −0.0197 | 0.70 | 2.725 | 26 |
| 85 | I 17 | −0.0079 0.0184 −0.0001 | 1.50 | 6.815 | 28 |
| 86 | I 17 | −0.0157 −0.0124 0.0000 | 0.49 | 2.489 | 40 |
| 87 | I 17 | −0.0034 −0.0012 −0.0197 | 0.86 | 4.399 | 44 |
| 88 | I 19 | −0.0079 0.0184 −0.0001 | 1.32 | 6.919 | 49 |
| 89 | I 19 | −0.0157 −0.0124 0.0000 | 0.34 | 1.675 | 31 |
| 90 | I 19 | −0.0034 −0.0012 −0.0197 | 0.43 | 2.661 | 27 |
| 91 | I 21 | −0.0079 0.0184 −0.0001 | 0.67 | 3.080 | 26 |
| 92 | I 21 | −0.0157 −0.0124 0.0000 | 1.15 | 6.417 | 39 |
| 93 | I 21 | −0.0034 −0.0012 −0.0197 | 0.48 | 2.726 | 90 |
| 94 | I 23 | −0.0079 0.0184 −0.0001 | 0.40 | 2.385 | 48 |
| 95 | I 23 | −0.0157 −0.0124 0.0000 | 0.74 | 3.203 | 21 |
| 96 | I 23 | −0.0034 −0.0012 −0.0197 | 0.65 | 3.666 | 58 |
| 97 | I 25 | −0.0079 0.0184 −0.0001 | 1.28 | 7.897 | 41 |
| 98 | I 25 | −0.0157 −0.0124 0.0000 | 0.56 | 2.870 | 54 |
| 99 | I 25 | −0.0034 −0.0012 −0.0197 | 0.47 | 2.764 | 21 |
| 100 | I 27 | −0.0079 0.0184 −0.0001 | 0.63 | 3.051 | 38 |
| 101 | I 27 | −0.0157 −0.0124 0.0000 | 0.50 | 2.441 | 26 |
| 102 | I 27 | −0.0034 −0.0012 −0.0197 | 1.20 | 5.272 | 43 |
| 103 | I 29 | −0.0079 0.0184 −0.0001 | 0.63 | 2.863 | 28 |
| 104 | I 29 | −0.0157 −0.0124 0.0000 | 0.42 | 2.563 | 27 |
| 105 | I 29 | −0.0034 −0.0012 −0.0197 | 1.24 | 5.541 | 21 |
| 106 | I 31 | −0.0079 0.0184 −0.0001 | 1.21 | 6.854 | 21 |
| 107 | I 31 | −0.0157 −0.0124 0.0000 | 0.29 | 1.563 | 27 |
| 108 | I 31 | −0.0034 −0.0012 −0.0197 | 0.41 | 1.873 | 15 |
| 109 | I 33 | −0.0079 0.0184 −0.0001 | 0.92 | 4.453 | 21 |
| 110 | I 33 | −0.0157 −0.0124 0.0000 | 1.46 | 6.626 | 17 |
| 111 | I 33 | −0.0034 −0.0012 −0.0197 | 0.61 | 3.375 | 54 |
| 112 | I 35 | −0.0079 0.0184 −0.0001 | 0.66 | 3.103 | 35 |
| 113 | I 35 | −0.0157 −0.0124 0.0000 | 1.27 | 6.700 | 19 |
| 114 | I 35 | −0.0034 −0.0012 −0.0197 | 0.50 | 2.727 | 35 |
| 115 | Au 37 | −0.0079 0.0184 −0.0001 | 2.16 | 10.888 | 15 |
| 116 | Au 37 | −0.0157 −0.0124 0.0000 | 0.24 | 1.393 | 32 |
| 117 | Au 37 | −0.0034 −0.0012 −0.0197 | 0.94 | 3.938 | 58 |
| 118 | Au 39 | −0.0079 0.0184 −0.0001 | 0.59 | 2.771 | 38 |
| 119 | Au 39 | −0.0157 −0.0124 0.0000 | 1.55 | 10.809 | 97 |
| 120 | Au 39 | −0.0034 −0.0012 −0.0197 | 0.27 | 2.345 | 38 |

## The run that the report quotes

```
DAV:  91    -0.985221917373E+03    0.26639E-04   -0.45024E-06  1912   0.320E-02    0.243E-01
DAV:  92    -0.985221809818E+03    0.10756E-03   -0.27406E-05  2704   0.687E-02    0.229E-01
DAV:  93    -0.985221771584E+03    0.38234E-04   -0.36297E-05  2880   0.313E-02    0.225E-01
DAV:  94    -0.985221757825E+03    0.13759E-04   -0.31753E-06  1584   0.217E-02    0.223E-01
DAV:  95    -0.985221683495E+03    0.74329E-04   -0.35346E-05  2904   0.325E-02    0.220E-01
DAV:  96    -0.985221682033E+03    0.14619E-05   -0.25104E-06  1472   0.164E-02    0.220E-01
DAV:  97    -0.985221681985E+03    0.48567E-07   -0.68285E-07  1064   0.147E-02
   1 F= -.98522168E+03 E0= -.98522168E+03  d E =-.596867E-36
```

```
  FREE ENERGIE OF THE ION-ELECTRON SYSTEM (eV)
  ---------------------------------------------------
  free  energy   TOTEN  =      -985.22168198 eV

  energy  without entropy=     -985.22168198  energy(sigma->0) =     -985.22168198
 POSITION                                       TOTAL-FORCE (eV/Angst)
 -----------------------------------------------------------------------------------
      2.83814      0.74211      1.30022         0.001685      0.010017      0.005433
      8.85370      0.73218      1.30329         0.001426      0.009971      0.005330
      5.89759     -3.63476      6.96523         0.000049      0.007366      0.001087
      8.83368      3.48222      6.94052        -0.000281      0.007753      0.001110
      9.35857      4.97371     10.08150         0.032948     -0.012547     -0.002434
      6.42247     -2.14326     10.10621        -0.018869     -0.000140     -0.024064
     11.65877     -1.05130     12.80430         0.026778     -0.000110      0.011756
      5.64321     -1.04136     12.80123        -0.014180      0.009181      0.002755
      8.83387      0.41345     15.79320         0.000592      0.000134      0.006064
     11.76997      7.53043     15.76848        -0.000932     -0.001708      0.002951
      5.83717      2.11040      4.09634         0.002536     -0.004098      0.007795
     11.85273      2.10047      4.09941         0.000053     -0.002503      0.007583
      7.29387      5.65363      0.63904         0.004632     -0.000945     -0.002811
      4.35778     -1.46335      0.66376         0.004295     -0.000645     -0.003038
     10.68085      0.22948     10.43220        -0.076287     -0.098322      0.058647
      4.66529      0.23941     10.42913        -0.006170     -0.007741      0.010240
      7.27649     -1.27311      7.46821         0.004814     -0.007530     -0.001797
     10.21258      5.84387      7.44350         0.007115     -0.008945      0.001993
     10.39543     -1.77911     15.23498         0.002137      0.000981     -0.000510
      4.37987     -1.76918     15.23191         0.000424     -0.000479     -0.003897
      7.40534     -4.49861     16.46977         0.001954     -0.004561      0.002114
     10.34143      2.61837     16.44505         0.001898     -0.004678      0.000801
      4.37211      1.29181      6.27243         0.002838      0.004282     -0.002683
     10.38767      1.28188      6.27550         0.002149      0.004855     -0.004820
      7.70928      2.61042      9.35245        -0.004926      0.008862     -0.004204
      4.77318     -4.50656      9.37716        -0.005939      0.014081     -0.002500
      4.31643      2.96668      1.97818         0.004123     -0.001293      0.005376
     10.33199      2.95674      1.98125         0.003939     -0.001643      0.005307
      7.40202      1.21306     13.59675        -0.002621     -0.002825      0.007431
     13.41758      1.20312     13.59983         0.001228     -0.005790      0.007639
      7.35645     -0.08606      3.45909        -0.003024      0.005072      0.002383
      1.34089     -0.07613      3.45602        -0.003173      0.003846      0.002471
      7.48634     -3.26357     12.53906        -0.075896     -0.093595      0.063958
     10.42244      3.85341     12.51435         0.006286      0.003282     -0.004664
      7.32385      4.31269      4.76643         0.000531     -0.003310      0.001916
      4.38775     -2.80429      4.79114         0.001091     -0.003338      0.001707
      8.94998     -2.85353      8.64366        -0.009891     -0.022004     -0.032327
     11.88607      4.26345      8.61895        -0.001011      0.001494      0.010130
      9.06036     -1.58612     11.37359         0.108591      0.200884     -0.134624
      3.06046     -1.56375     11.37048        -0.000915     -0.003314     -0.009605
 -----------------------------------------------------------------------------------
    total drift:                               -0.042239      0.057126     -0.053378
```

## Frequencies at the wave vectors that the supercell holds, in THz

(0.500, 0.500, 0.000): 0.32 0.47 0.64 0.68 0.72 0.79 0.82 0.85 0.91 0.92 0.95 1.02 1.05 1.14 1.15 1.18 1.19 1.26 1.29 1.33 1.37 1.38 1.45 1.49 1.59 1.66 1.71 1.80 1.84 1.92 1.96 2.00 2.09 2.20 2.40 2.52 2.57 2.73 2.88 2.92 3.48 3.57 3.93 4.00 4.36 4.50 5.21 5.25 5.27 5.34 5.61 5.68 5.78 5.82 7.28 8.09 8.26 8.35 8.92 9.32

Further known sources of error: the form of the fit or interpolation; the PAW files or their frozen cores; the electrons' incomplete convergence.
